# Phonons of S9 in DFT: MgAlAt5

Calculated with VASP (r²SCAN+rVV10) and phonopy.

## The displacements

| Run | Atom | Displacement (Å) | Energy above the undisplaced cell (meV) | Restoring force over displacement (eV/Å²) | Electronic steps |
| --- | --- | --- | --- | --- | --- |
| 1 | Mg 1 | 0.0200 −0.0000 0.0000 | 0.54 | 2.852 | 17 |
| 2 | Mg 1 | 0.0099 0.0174 −0.0001 | 0.61 | 3.032 | 12 |
| 3 | Mg 1 | 0.0024 0.0014 0.0198 | 0.75 | 3.182 | 12 |
| 4 | Mg 3 | 0.0200 −0.0000 0.0000 | 0.64 | 3.172 | 12 |
| 5 | Mg 3 | 0.0099 0.0174 −0.0001 | 0.60 | 2.910 | 12 |
| 6 | Mg 3 | 0.0024 0.0014 0.0198 | 0.64 | 3.218 | 12 |
| 7 | Al 5 | 0.0200 −0.0000 0.0000 | 0.85 | 4.059 | 12 |
| 8 | Al 5 | 0.0099 0.0174 −0.0001 | 1.59 | 7.305 | 11 |
| 9 | Al 5 | 0.0024 0.0014 0.0198 | 2.27 | 12.724 | 40 |
| 10 | Al 7 | 0.0200 −0.0000 0.0000 | 0.80 | 4.072 | 12 |
| 11 | Al 7 | 0.0099 0.0174 −0.0001 | 1.41 | 7.430 | 12 |
| 12 | Al 7 | 0.0024 0.0014 0.0198 | 2.37 | 11.912 | 12 |
| 13 | At 9 | 0.0200 −0.0000 0.0000 | 0.27 | 1.357 | 12 |
| 14 | At 9 | 0.0099 0.0174 −0.0001 | 0.15 | 1.421 | 11 |
| 15 | At 9 | 0.0024 0.0014 0.0198 | 2.14 | 9.393 | 11 |
| 16 | At 11 | 0.0200 −0.0000 0.0000 | 0.20 | 1.375 | 12 |
| 17 | At 11 | 0.0099 0.0174 −0.0001 | 1.20 | 5.849 | 12 |
| 18 | At 11 | 0.0024 0.0014 0.0198 | 0.49 | 3.032 | 11 |
| 19 | At 13 | 0.0200 −0.0000 0.0000 | 0.61 | 2.885 | 16 |
| 20 | At 13 | 0.0099 0.0174 −0.0001 | 0.57 | 2.844 | 12 |
| 21 | At 13 | 0.0024 0.0014 0.0198 | 0.79 | 3.824 | 12 |
| 22 | At 15 | 0.0200 −0.0000 0.0000 | 0.57 | 2.725 | 11 |
| 23 | At 15 | 0.0099 0.0174 −0.0001 | 0.54 | 2.642 | 12 |
| 24 | At 15 | 0.0024 0.0014 0.0198 | 0.73 | 3.441 | 15 |
| 25 | At 17 | 0.0200 −0.0000 0.0000 | 0.25 | 1.392 | 12 |
| 26 | At 17 | 0.0099 0.0174 −0.0001 | 1.19 | 5.368 | 11 |
| 27 | At 17 | 0.0024 0.0014 0.0198 | 0.44 | 2.768 | 12 |
| 28 | At 19 | 0.0200 −0.0000 0.0000 | 0.55 | 2.896 | 12 |
| 29 | At 19 | 0.0099 0.0174 −0.0001 | 0.62 | 2.883 | 12 |
| 30 | At 19 | 0.0024 0.0014 0.0198 | 0.76 | 3.790 | 15 |
| 31 | At 21 | 0.0200 −0.0000 0.0000 | 0.26 | 1.388 | 12 |
| 32 | At 21 | 0.0099 0.0174 −0.0001 | 0.14 | 1.478 | 11 |
| 33 | At 21 | 0.0024 0.0014 0.0198 | 2.12 | 10.199 | 12 |
| 34 | At 23 | 0.0200 −0.0000 0.0000 | 0.88 | 4.070 | 11 |
| 35 | At 23 | 0.0099 0.0174 −0.0001 | 0.68 | 3.700 | 12 |
| 36 | At 23 | 0.0024 0.0014 0.0198 | 0.64 | 2.299 | 12 |
| 37 | At 25 | 0.0200 −0.0000 0.0000 | 0.85 | 4.120 | 12 |
| 38 | At 25 | 0.0099 0.0174 −0.0001 | 0.87 | 3.919 | 16 |
| 39 | At 25 | 0.0024 0.0014 0.0198 | 0.28 | 2.342 | 13 |
| 40 | At 27 | 0.0200 −0.0000 0.0000 | 0.52 | 2.717 | 15 |
| 41 | At 27 | 0.0099 0.0174 −0.0001 | 0.50 | 2.619 | 12 |
| 42 | At 27 | 0.0024 0.0014 0.0198 | 0.60 | 3.355 | 12 |
| 43 | Mg 1 | −0.0200 0.0000 −0.0000 | 0.59 | 2.839 | 12 |
| 44 | Mg 1 | −0.0099 −0.0174 0.0001 | 0.59 | 3.024 | 12 |
| 45 | Mg 1 | −0.0024 −0.0014 −0.0198 | 0.51 | 3.167 | 15 |
| 46 | Mg 3 | −0.0200 0.0000 −0.0000 | 0.63 | 3.172 | 12 |
| 47 | Mg 3 | −0.0099 −0.0174 0.0001 | 0.56 | 2.916 | 12 |
| 48 | Mg 3 | −0.0024 −0.0014 −0.0198 | 0.64 | 3.218 | 14 |
| 49 | Al 5 | −0.0200 0.0000 −0.0000 | 0.76 | 4.060 | 12 |
| 50 | Al 5 | −0.0099 −0.0174 0.0001 | 1.35 | 7.401 | 12 |
| 51 | Al 5 | −0.0024 −0.0014 −0.0198 | 2.67 | 11.956 | 40 |
| 52 | Al 7 | −0.0200 0.0000 −0.0000 | 0.82 | 4.073 | 12 |
| 53 | Al 7 | −0.0099 −0.0174 0.0001 | 1.53 | 7.338 | 12 |
| 54 | Al 7 | −0.0024 −0.0014 −0.0198 | 2.52 | 12.604 | 12 |
| 55 | At 9 | −0.0200 0.0000 −0.0000 | 0.29 | 1.410 | 13 |
| 56 | At 9 | −0.0099 −0.0174 0.0001 | 0.44 | 1.505 | 11 |
| 57 | At 9 | −0.0024 −0.0014 −0.0198 | 1.78 | 10.199 | 12 |
| 58 | At 11 | −0.0200 0.0000 −0.0000 | 0.35 | 1.390 | 12 |
| 59 | At 11 | −0.0099 −0.0174 0.0001 | 1.04 | 5.296 | 12 |
| 60 | At 11 | −0.0024 −0.0014 −0.0198 | 0.68 | 2.844 | 11 |
| 61 | At 13 | −0.0200 0.0000 −0.0000 | 0.53 | 2.856 | 12 |
| 62 | At 13 | −0.0099 −0.0174 0.0001 | 0.57 | 2.942 | 11 |
| 63 | At 13 | −0.0024 −0.0014 −0.0198 | 0.71 | 3.745 | 11 |
| 64 | At 15 | −0.0200 0.0000 −0.0000 | 0.52 | 2.692 | 14 |
| 65 | At 15 | −0.0099 −0.0174 0.0001 | 0.51 | 2.598 | 12 |
| 66 | At 15 | −0.0024 −0.0014 −0.0198 | 0.62 | 3.299 | 13 |
| 67 | At 17 | −0.0200 0.0000 −0.0000 | 0.30 | 1.385 | 11 |
| 68 | At 17 | −0.0099 −0.0174 0.0001 | 1.06 | 5.883 | 11 |
| 69 | At 17 | −0.0024 −0.0014 −0.0198 | 0.67 | 2.827 | 12 |
| 70 | At 19 | −0.0200 0.0000 −0.0000 | 0.60 | 2.863 | 12 |
| 71 | At 19 | −0.0099 −0.0174 0.0001 | 0.53 | 2.867 | 12 |
| 72 | At 19 | −0.0024 −0.0014 −0.0198 | 0.74 | 3.802 | 12 |
| 73 | At 21 | −0.0200 0.0000 −0.0000 | 0.29 | 1.423 | 11 |
| 74 | At 21 | −0.0099 −0.0174 0.0001 | 0.45 | 1.502 | 12 |
| 75 | At 21 | −0.0024 −0.0014 −0.0198 | 1.80 | 9.403 | 12 |
| 76 | At 23 | −0.0200 0.0000 −0.0000 | 0.75 | 4.094 | 12 |
| 77 | At 23 | −0.0099 −0.0174 0.0001 | 0.85 | 3.954 | 12 |
| 78 | At 23 | −0.0024 −0.0014 −0.0198 | 0.29 | 2.303 | 11 |
| 79 | At 25 | −0.0200 0.0000 −0.0000 | 0.79 | 4.117 | 12 |
| 80 | At 25 | −0.0099 −0.0174 0.0001 | 0.64 | 3.657 | 11 |
| 81 | At 25 | −0.0024 −0.0014 −0.0198 | 0.66 | 2.362 | 12 |
| 82 | At 27 | −0.0200 0.0000 −0.0000 | 0.57 | 2.710 | 11 |
| 83 | At 27 | −0.0099 −0.0174 0.0001 | 0.55 | 2.615 | 12 |
| 84 | At 27 | −0.0024 −0.0014 −0.0198 | 0.73 | 3.325 | 12 |

## The run that the report quotes

```
DAV:  34    -0.124599106134E+04   -0.13388E-08   -0.82412E-09  1184   0.718E-04    0.820E-04
DAV:  35    -0.124599106134E+04   -0.10186E-09   -0.62421E-09  1160   0.681E-04    0.882E-04
DAV:  36    -0.124599106133E+04    0.10114E-08   -0.48492E-09  1160   0.535E-04    0.948E-04
DAV:  37    -0.124599106133E+04    0.80036E-09   -0.38401E-09  1160   0.513E-04    0.999E-04
DAV:  38    -0.124599106133E+04   -0.10259E-08   -0.29409E-09  1160   0.423E-04    0.105E-03
DAV:  39    -0.124599106133E+04    0.72032E-09   -0.22799E-09  1160   0.391E-04    0.109E-03
DAV:  40    -0.124599106133E+04    0.64028E-09   -0.17965E-09  1160   0.343E-04
   1 F= -.12459911E+04 E0= -.12459911E+04  d E =-.554139E-27
```

```
  FREE ENERGIE OF THE ION-ELECTRON SYSTEM (eV)
  ---------------------------------------------------
  free  energy   TOTEN  =     -1245.99106133 eV

  energy  without entropy=    -1245.99106133  energy(sigma->0) =    -1245.99106133
 POSITION                                       TOTAL-FORCE (eV/Angst)
 -----------------------------------------------------------------------------------
      4.28275      6.15462      4.28062         0.001327     -0.001681     -0.003785
      8.56744      6.15355      4.28300         0.001602     -0.001945     -0.003658
      2.14193      2.41916      4.29405        -0.000408     -0.000598      0.002442
      6.42662      2.41809      4.29643         0.000032     -0.000709      0.002703
     10.72151      4.66940     10.74976        -0.011572     -0.063682     -0.238964
      6.43444      4.66903     10.72757         0.001778      0.005149     -0.005257
      4.28679      1.41375     15.69037         0.000402      0.002813      0.003736
      8.57148      1.41267     15.69276         0.000302      0.002507      0.003759
     10.71606      4.87502     13.27155         0.000395      0.023052      0.167648
      6.43137      4.87609     13.26917         0.000067      0.007619     -0.002700
      2.14106      2.35809      9.55842         0.004835      0.058689      0.045099
      6.42574      2.35702      9.56081         0.003421     -0.007328      0.006435
      4.28606      1.15400      2.58751        -0.002224      0.000747     -0.003114
      8.57074      1.15293      2.58990        -0.001992      0.000773     -0.003060
     10.71177      4.90482      2.52680        -0.001158     -0.000138     -0.004115
      6.42708      4.90589      2.52442        -0.001189      0.000010     -0.004245
      4.28510      3.74446     16.82219         0.000918     -0.004310      0.006536
      8.56978      3.74339     16.82457         0.001413     -0.004269      0.006343
      4.28232      3.68207      6.00357         0.001208     -0.003255     -0.000904
      8.56701      3.68100      6.00596         0.001312     -0.003216     -0.000859
      4.28767      1.13982     13.15605         0.000015      0.008053     -0.009572
      8.57235      1.13875     13.15843         0.001599      0.008485     -0.009594
      4.29225      6.14271      9.66013        -0.012368     -0.006503      0.006803
      8.57693      6.14164      9.66251         0.010114     -0.011720      0.010631
     10.71286      7.43061     16.74926        -0.001258     -0.005423      0.011536
      6.42817      7.43168     16.74688        -0.001326     -0.005040      0.010787
     10.70916      7.39934      6.03819         0.001370      0.000867      0.002105
      6.42448      7.40041      6.03581         0.001384      0.001053      0.003262
 -----------------------------------------------------------------------------------
    total drift:                                0.000934     -0.000568      0.000726
```

## Frequencies at the wave vectors that the supercell holds, in THz

(0.500, 0.500, 0.000): 0.79 0.83 0.93 0.95 1.03 1.06 1.27 1.31 1.35 1.39 1.41 1.41 1.44 1.44 1.47 1.49 1.55 1.59 1.72 1.75 1.75 1.87 2.03 2.05 2.12 2.12 2.38 2.39 2.97 2.98 4.36 4.57 4.90 4.94 6.82 7.17 7.36 7.43 7.65 7.69 11.15 11.19

Further known sources of error: the phonons' missing dipole–dipole term.
